# Thermal expansion and heat capacity: KRbNb3TlO9, polymorph S1475

The nominal charges in KRbNb3TlO9 are K +1, Rb +1, Nb +5, Tl +1 and O -2.

Thermal expansion and heat capacity of polymorph S1475, from harmonic phonons in the learned potential
| At 300 K | Value | Error bar | The bar covers |
| --- | --- | --- | --- |
| Volume expansion, first order (10⁻⁶/K) | 35.1 | ±1.6 | supercell, mesh and strain; the two theories |
| Volume expansion, quasi-harmonic over volume (10⁻⁶/K) | 36.6 | ±1.6 | the two theories; the fit's range |
| Grüneisen parameter, αBV/Cv | 1.07 | ±0.05 | supercell, mesh and strain; the two theories |
| Cp (J/(K mol of atoms)) | 19.73 | ±0.02 | supercell, mesh and strain; the expansion's bar |
| Vibrational entropy (J/(K mol of atoms)) | 24.02 | ±0.01 | supercell, mesh and strain |
| Static bulk modulus (GPa) | 62.8 | ±0.2 | supercell, mesh and strain |
| Bulk modulus, quasi-harmonic over volume (GPa) | 57.3 | ±0.6 | the fit's range |
| Cp (J/(g K)) | 0.394 | ±0.001 | supercell, mesh and strain; the expansion's bar |
| Debye temperature of the hot limit, from the mean square frequency (K) | 746 | not calculated | nothing |

Linear expansion of S1475 at 300 K, to first order (10⁻⁶/K)
| Run | Along a | Along b | Along c | Least principal value | Middle | Greatest |
| --- | --- | --- | --- | --- | --- | --- |
| Main | 6.8 | 23.2 | 5.2 | 2.3 | 6.7 | 26.0 |
| Repeated with other settings | 6.2 | 22.6 | 6.8 | 3.1 | 6.1 | 26.0 |

Against temperature
| T (K) | Volume expansion, first order (10⁻⁶/K) | Volume expansion, quasi-harmonic over volume (10⁻⁶/K) | Cp, first order (J/(g K)) | Bulk modulus, quasi-harmonic over volume (GPa) |
| --- | --- | --- | --- | --- |
| 100 | 22.8 | 23.2 | 0.196 | 60.6 |
| 200 | 31.3 | 32.2 | 0.321 | 59.0 |
| 300 | 35.1 | 36.6 | 0.394 | 57.3 |
| 400 | 36.9 | 39.2 | 0.434 | 55.6 |
| 600 | 38.5 | 42.4 | 0.474 | 52.3 |
| 900 | 39.4 | 45.8 | 0.498 | 47.5 |

Sources of the error bar on the first-order volume expansion of S1475, added in quadrature
| Source | Arithmetic | Change (10⁻⁶/K) |
| --- | --- | --- |
| supercell, mesh and strain | 35.20 − 35.05 | 0.15 |
| the two theories | 36.63 − 35.05 | 1.58 |

Limits and warnings
No bar covers anharmonicity beyond the quasi-harmonic level or the functional's error.
With the force constants interpolated between the supercell's own wave vectors, S1475 has imaginary modes down to 0.34i THz, which are left out of any sum that meets them. At q = (−1/34, −1/17, 4/17) in the conventional cell's reciprocal axes, interpolation gives 0.34i THz, and a supercell that holds that wave vector gives 0.42 THz. So that mode is an artefact of the interpolation. False softness tends to overstate the atoms' thermal motion, and makes other values that hang on the lowest modes less sure.
For K in S1475 47% of the rms force isn't harmonic at 600 K, so that element's motion is rough from there.
No separate long-range electric term is added to the phonons, so the splitting of longitudinal from transverse optical modes is missing at Γ and rough near it.
Values above room temperature assume that the phase survives.

Wall time and hardware
The relaxation and the phonons at rest, under strain and at each volume, with their tests, in the learned potential, for S1475 (30 atoms in the cell): 181 s on one H100 and 20 CPU cores, both shared with up to five other calculations.
